# Thermodynamic integration for S1: Ba2AuF7

Its self-consistent runs, the preliminary ones and those for corrections included. Energies and band edges depend on the cutoff and k-points, and different programs and functionals share no zero
| Program | Functional | Cutoff (eV) | Cell | Å³/atom | k-points | Energy (eV) | Pressure (GPa) | Largest force (eV/Å) |
| --- | --- | --- | --- | --- | --- | --- | --- | --- |
| VASP | r2scan+rvv10 | 600 | Ba4Au2F14 | 16.204 | 13 | −308.89166 | 0.029 | 0.0304 |
| VASP | r2scan+rvv10 | 600 | Ba8Au4F28 | 24.323 | 6 | −595.26086 | −0.961 | 4.7345 |
| VASP | r2scan+rvv10 | 600 | Ba8Au4F28 | 16.901 | 6 | −615.18530 | −0.853 | 3.7670 |
| VASP | r2scan+rvv10 | 600 | Ba4Au2F14 | 25.192 | 8 | −298.30768 | −0.938 | 4.3703 |
| VASP | r2scan+rvv10 | 600 | Ba8Au4F28 | 18.830 | 6 | −603.67832 | −0.265 | 4.6528 |
| VASP | r2scan+rvv10 | 600 | Ba8Au4F28 | 20.053 | 6 | −604.91184 | −1.080 | 3.5532 |
| VASP | r2scan+rvv10 | 600 | Ba4Au2F14 | 19.055 | 8 | −303.72890 | −2.742 | 4.4565 |
| VASP | r2scan+rvv10 | 600 | Ba8Au4F28 | 16.612 | 6 | −615.47122 | −0.074 | 3.1174 |
| VASP | r2scan+rvv10 | 600 | Ba8Au4F28 | 17.318 | 6 | −613.18718 | −0.028 | 3.2791 |
| VASP | r2scan+rvv10 | 600 | Ba4Au2F14 | 21.324 | 8 | −300.93540 | −3.924 | 4.0354 |
| VASP | r2scan+rvv10 | 600 | Ba8Au4F28 | 19.355 | 6 | −606.90477 | −2.054 | 6.0358 |
| VASP | r2scan+rvv10 | 600 | Ba8Au4F28 | 25.562 | 6 | −591.88132 | −2.201 | 3.6171 |
| VASP | r2scan+rvv10 | 600 | Ba4Au2F14 | 18.524 | 8 | −305.18747 | −3.304 | 3.0935 |
| VASP | r2scan+rvv10 | 600 | Ba8Au4F28 | 22.495 | 6 | −600.20163 | −2.795 | 4.2677 |
| VASP | r2scan+rvv10 | 600 | Ba8Au4F28 | 18.756 | 6 | −607.76507 | −1.853 | 4.9537 |
